# Charges and bonding: NiH2BrN, polymorph S4

The nominal charges in NiH2BrN are Ni +2, H +1, Br -1 and N -3.

Charges and bonding of NiH2BrN in polymorph S4
Structure: S4 (P-1), 20 atoms
Spins: parallel, the lowest order found in this cell; U − J: Ni 2.2 eV, as calculated in VASP for this composition, chosen within the range tried to match HSE06's moment
Method: Bader basins of the density in r²SCAN+U with rVV10, by critic2

Bader charges (e) and basin volumes (Å³), as each element's mean (± is the change with lighter settings and to HSE06, and at least 0.01)
Ni: +0.95 ± 0.01, nominal charge +2, volume 11.6, sites from +0.85 to +1.06
H: +0.40 ± 0.02, nominal charge +1, volume 3.8, sites from +0.38 to +0.42
Br: -0.55 ± 0.01, nominal charge -1, volume 30.8, sites from -0.58 to -0.52
N: -1.20 ± 0.03, nominal charge -3, volume 13.3, sites from -1.23 to -1.17
Nominal charges are assumed with the formula, for every polymorph alike, and need not be this structure's oxidation states

Hirshfeld charges (e), as each element's mean
Ni +0.13, H +0.08, Br -0.04, N -0.25

Least density on the line between neighbours (e/Å³), as a mean, with their mean distance and the ELF there
H–N: 2.28 at 1.02 Å, ELF 0.98
Ni–N: 0.79 at 1.90 Å, ELF 0.26
Ni–Br: 0.31 at 2.56 Å, ELF 0.17

Range of the smooth density's electrostatic energy at the nuclei, among each element's sites (eV; not core levels: no exchange, correlation or one-centre terms)
Ni 2.07, H 0.07, Br 0.10, N 0.22

Moments of 0.1 μB or more, in spheres (radii Ni 0.85 Å, Br 1.09 Å; the spin outside is missed, so projected moments can be larger)
Ni +1.56, +1.56; Br +0.10, +0.10

Wall time and hardware
r²SCAN+rVV10+U, self-consistent (for the charges), in VASP at 600 eV, 20 atoms of S4 (P-1), 28 k-points, 84 bands: 644 s on 16 CPU cores (AMD EPYC)
r²SCAN+rVV10+U, ELF of converged orbitals (for the charges), in VASP at 600 eV, 20 atoms of S4 (P-1), 28 k-points, 84 bands: 9 s on 16 CPU cores (AMD EPYC)
r²SCAN+U, self-consistent (for the charges' error bars), in VASP at 500 eV, 20 atoms of S4 (P-1), 4 k-points, 84 bands: 135 s on 16 CPU cores (AMD EPYC)
HSE06, self-consistent from converged r²SCAN+U orbitals (for the charges' error bars), in VASP at 500 eV, 20 atoms of S4 (P-1), 4 k-points, 76 bands: 564 s on 16 CPU cores (AMD EPYC)
Bader basins in critic2, 20 atoms of S4 (P-1), grid 64×128×160: 4.2 s with 16 CPU threads (AMD EPYC)
Hirshfeld charges in critic2, 20 atoms of S4 (P-1), grid 64×128×160: 7.9 s with 16 CPU threads (AMD EPYC)
